# Local structure and the atoms' vibrations: Fe5Pd4O2F14, polymorph S10

The nominal charges in Fe5Pd4O2F14 are Fe +2, Pd +2, O -2 and F -1.

Local structure and the atoms' vibrations of polymorph S10: near contacts, from the learned potential's harmonic phonons
| Pair | Contacts in the primitive cell | Mean length (Å) | Static variance (Å²) | Thermal σ² at 20 K (Å²) | At 300 K | Range of lengths (Å) | Range of σ² at 300 K |
| --- | --- | --- | --- | --- | --- | --- | --- |
| Fe–O | 2 | 1.898 | 0.0000 | 0.0024 | 0.0032 | 1.898 to 1.898 | 0.0032 to 0.0032 |
| Pd–O | 6 | 2.008 | 0.0002 | 0.0024 | 0.0032 | 1.990 to 2.018 | 0.0029 to 0.0034 |
| Fe–F | 26 | 1.928 | 0.0008 | 0.0027 | 0.0037 | 1.873 to 1.980 | 0.0029 to 0.0049 |
| Pd–F | 2 | 1.992 | 0.0000 | 0.0023 | 0.0032 | 1.992 to 1.992 | 0.0032 to 0.0032 |

The atoms' vibrations in S10, where β is the reduced partition function ratio for a nominal isotope one unit heavier than the element's mean mass
| Element | Kinetic energy at 300 K (meV) | Mean force constant (N/m) | 1000 ln β per mass unit at 300 K | At 600 K |
| --- | --- | --- | --- | --- |
| O | 56.45 | 250 | 40.20 | 10.88 |
| F | 46.42 | 125 | 14.79 | 3.92 |
| Fe | 45.30 | 306 | 4.44 | 1.16 |
| Pd | 41.59 | 248 | 1.01 | 0.26 |

Limits and warnings
The motion is harmonic, so the peaks are symmetric. These values have no error bar of their own.
The potential has no spins, so magnetic order, its heat capacity and its coupling to the lattice are left out.
No separate long-range electric term is added to the phonons, so the splitting of longitudinal from transverse optical modes is missing at Γ and rough near it.

Wall time and hardware
The phonons, the pair distributions and the neutron spectra together, in the learned potential, for S10 (25 atoms in the cell): 46 s on one H100 and 20 CPU cores, both shared with up to five other calculations.
